# Phonons of ScF3 in DFT: Ca3Sc2Cr2S3F18

Calculated with VASP (r²SCAN+rVV10) and phonopy.

## The displacements

| Run | Atom | Displacement (Å) | Energy above the undisplaced cell (meV) | Restoring force over displacement (eV/Å²) | Electronic steps |
| --- | --- | --- | --- | --- | --- |
| 1 | F 1 | −0.0100 0.0173 0.0000 | 2.10 | 9.449 | 10 |
| 2 | F 1 | 0.0000 0.0109 −0.0168 | 2.22 | 10.063 | 11 |
| 3 | Sc 49 | 0.0000 0.0109 −0.0168 | 4.14 | 19.940 | 11 |
| 4 | F 1 | 0.0100 −0.0173 0.0000 | 1.90 | 9.034 | 11 |
| 5 | F 1 | 0.0000 −0.0109 0.0168 | 2.02 | 9.619 | 11 |
| 6 | Sc 49 | 0.0000 −0.0109 0.0168 | 4.14 | 19.944 | 11 |

## The run that the report quotes

```
DAV:   5    -0.625885778045E+03    0.16422E-01   -0.10186E-01  1176   0.178E+00    0.216E-01
DAV:   6    -0.625885613056E+03    0.16499E-03   -0.98504E-03  1048   0.603E-01    0.129E-01
DAV:   7    -0.625885336591E+03    0.27646E-03   -0.72728E-04  1104   0.189E-01    0.570E-02
DAV:   8    -0.625885292416E+03    0.44175E-04   -0.37457E-04  1176   0.799E-02    0.838E-03
DAV:   9    -0.625885293587E+03   -0.11709E-05   -0.45014E-05  1120   0.385E-02    0.281E-03
DAV:  10    -0.625885297018E+03   -0.34305E-05   -0.21239E-06   496   0.139E-02    0.416E-03
DAV:  11    -0.625885298247E+03   -0.12298E-05   -0.10054E-06   496   0.118E-02
   1 F= -.62588530E+03 E0= -.62588530E+03  d E =-.530461E-33
```

```
  FREE ENERGIE OF THE ION-ELECTRON SYSTEM (eV)
  ---------------------------------------------------
  free  energy   TOTEN  =      -625.88529825 eV

  energy  without entropy=     -625.88529825  energy(sigma->0) =     -625.88529825
 POSITION                                       TOTAL-FORCE (eV/Angst)
 -----------------------------------------------------------------------------------
      1.02287      4.81818     -1.17552         0.029941     -0.088217      0.064462
     -1.61550      9.38796     -1.17552        -0.002897     -0.005219      0.005495
      3.66123      9.38796     -1.17552        -0.002513     -0.005944      0.002142
      1.02287     13.95775     -1.17552         0.005639     -0.009470      0.006593
      3.66123     12.43449     -5.87760        -0.005293     -0.008359     -0.002448
      1.02287     17.00427     -5.87760        -0.014835     -0.002218     -0.010340
      1.02287      7.86470     -5.87760        -0.005864      0.002161     -0.014045
     -1.61550     12.43449     -5.87760        -0.003472     -0.007745     -0.002245
     -1.61550      5.84465     -1.17552        -0.055413      0.000893      0.047650
     -4.25386     10.41443     -1.17552        -0.004781      0.010055      0.001564
      1.02287     10.41443     -1.17552        -0.003745      0.006711      0.002890
     -1.61550     14.98421     -1.17552        -0.016611     -0.001391      0.009473
      1.02287     13.46095     -5.87760        -0.003875      0.004764     -0.002250
     -1.61550     18.03073     -5.87760         0.003488      0.012663     -0.008479
     -1.61550      8.89117     -5.87760         0.001198      0.014614     -0.013264
     -4.25386     13.46095     -5.87760        -0.001095      0.001773     -0.004402
      3.23100     12.18609     -1.17552         0.013092      0.013316      0.006320
      0.59263     16.75587     -1.17552         0.007790     -0.001325      0.002585
      0.59263      7.61631     -1.17552         0.011066     -0.005064      0.018480
     -2.04574     12.18609     -1.17552         0.001750      0.012441      0.007120
      0.59263     10.66283     -5.87760         0.007542      0.001140     -0.003678
     -2.04574     15.23261     -5.87760         0.010499     -0.007823     -0.009303
      3.23100     15.23261     -5.87760         0.002077     -0.011979     -0.013434
      0.59263     19.80239     -5.87760         0.007390     -0.001219     -0.002462
      1.61550     11.93769     -3.52656         0.004520      0.008143      0.001679
     -1.02287     16.50747     -3.52656         0.012849      0.004770      0.006057
     -1.02287      7.36791     -3.52656         0.029144     -0.065265      0.056556
     -3.66123     11.93769     -3.52656         0.004254      0.008663      0.005082
     -1.02287     10.41443     -8.22864         0.001465      0.016299     -0.014541
     -3.66123     14.98421     -8.22864         0.003576      0.006418     -0.002669
      1.61550     14.98421     -8.22864         0.001895      0.005671     -0.002774
     -1.02287     19.55399     -8.22864        -0.007770      0.011804     -0.010861
      4.25386     10.91123     -3.52656         0.003476     -0.005515      0.002695
      1.61550     15.48101     -3.52656        -0.009276     -0.013366      0.009179
      1.61550      6.34144     -3.52656        -0.043205     -0.011085      0.044929
     -1.02287     10.91123     -3.52656         0.002480     -0.002034      0.001322
      1.61550      9.38796     -8.22864         0.008427      0.002511     -0.013483
     -1.02287     13.95775     -8.22864         0.006035     -0.010291     -0.004569
      4.25386     13.95775     -8.22864         0.003491     -0.007371     -0.002413
      1.61550     18.52753     -8.22864         0.010774      0.000496     -0.008590
     -0.59263      4.56978     -3.52656        -0.002944     -0.003223      0.019086
     -3.23100      9.13957     -3.52656        -0.012878      0.013396      0.006744
      2.04574      9.13957     -3.52656        -0.001729      0.014293      0.005882
     -0.59263     13.70935     -3.52656        -0.006952     -0.000405      0.002236
      2.04574     12.18609     -8.22864        -0.012669     -0.011159     -0.013776
     -0.59263     16.75587     -8.22864        -0.007318     -0.000080     -0.002664
     -0.59263      7.61631     -8.22864        -0.007098      0.002267     -0.003871
     -3.23100     12.18609     -8.22864        -0.004135     -0.006921     -0.009526
      0.00000      6.08217     -2.33425        -0.000155      0.209794     -0.339357
     -2.63837     10.66283     -2.35104         0.005147     -0.021981     -0.016522
      2.63837     10.66283     -2.35104        -0.007334     -0.018383     -0.016302
      0.00000     15.23261     -2.35104         0.002302      0.011369     -0.023106
      2.63837     13.70935     -7.05312         0.008273      0.017287      0.018625
      0.00000     18.27913     -7.05312        -0.000079     -0.009617      0.017950
      0.00000      9.13957     -7.05312        -0.002672     -0.020855      0.034234
     -2.63837     13.70935     -7.05312        -0.005556      0.012211      0.018859
      0.00000      3.04652     -4.70208        -0.001545      0.012319     -0.002649
     -2.63837      7.61631     -4.70208         0.063294     -0.012734      0.041433
      2.63837      7.61631     -4.70208        -0.039584     -0.028272      0.031559
      0.00000     12.18609     -4.70208        -0.001044     -0.002026      0.002494
      2.63837      4.56978      0.00000         0.063909     -0.012907      0.041788
      0.00000      9.13957      0.00000        -0.001468      0.011576     -0.003146
      0.00000      0.00000      0.00000        -0.000998     -0.002143      0.002419
     -2.63837      4.56978      0.00000        -0.039983     -0.028212      0.031586
 -----------------------------------------------------------------------------------
    total drift:                                0.000100      0.000057      0.000008
```

## Frequencies at the wave vectors that the supercell holds, in THz

(0.000, 0.500, 0.000): 1.64 1.68 2.92 3.57 4.00 4.11 4.65 4.80 5.21 5.40 6.11 6.18 6.55 6.99 8.48 13.00 13.05 13.71 13.73 13.75 13.79 14.65 17.05 17.89

(0.500, 0.000, 0.000): 2.52 2.52 3.26 3.26 3.82 3.82 5.10 5.10 6.05 6.05 6.80 6.80 9.31 9.31 9.65 9.65 10.76 10.76 14.07 14.07 14.09 14.09 19.06 19.06

(0.000, 0.000, 0.500): 3.08 3.08 3.08 3.08 4.11 4.11 5.78 5.78 5.78 5.78 6.30 6.30 9.59 9.59 9.59 9.59 10.50 10.50 14.05 14.05 14.05 14.05 19.53 19.53

Further known sources of error: the electrons' incomplete convergence; the phonons' missing dipole–dipole term.
